# Phonons of S1 in DFT: Cs3ReS3F

Calculated with VASP (r²SCAN+rVV10) and phonopy.

## The displacements

| Run | Atom | Displacement (Å) | Energy above the undisplaced cell (meV) | Restoring force over displacement (eV/Å²) | Electronic steps |
| --- | --- | --- | --- | --- | --- |
| 1 | F 1 | −0.0200 0.0000 0.0000 | 0.74 | 1.792 | 16 |
| 2 | F 1 | −0.0086 0.0000 −0.0181 | 0.78 | 1.865 | 14 |
| 3 | F 1 | 0.0000 −0.0200 0.0000 | 0.83 | 1.106 | 15 |
| 4 | F 2 | −0.0200 0.0000 0.0000 | 0.77 | 1.813 | 13 |
| 5 | F 2 | −0.0086 0.0000 −0.0181 | 0.75 | 1.648 | 14 |
| 6 | F 2 | 0.0000 −0.0200 0.0000 | 0.84 | 1.063 | 14 |
| 7 | S 5 | −0.0200 0.0000 0.0000 | 1.14 | 3.803 | 14 |
| 8 | S 5 | −0.0086 0.0000 −0.0181 | 1.49 | 5.175 | 13 |
| 9 | S 5 | 0.0000 −0.0200 0.0000 | 2.92 | 12.499 | 13 |
| 10 | S 6 | −0.0200 0.0000 0.0000 | 1.26 | 4.278 | 13 |
| 11 | S 6 | −0.0086 0.0000 −0.0181 | 1.24 | 4.198 | 14 |
| 12 | S 6 | 0.0000 −0.0200 0.0000 | 4.04 | 17.881 | 13 |
| 13 | S 7 | −0.0200 0.0000 0.0000 | 1.17 | 4.003 | 13 |
| 14 | S 7 | −0.0086 0.0000 −0.0181 | 4.16 | 18.920 | 14 |
| 15 | S 7 | 0.0000 −0.0200 0.0000 | 0.93 | 2.685 | 13 |
| 16 | S 8 | −0.0200 0.0000 0.0000 | 1.19 | 3.820 | 15 |
| 17 | S 8 | −0.0086 0.0000 −0.0181 | 2.42 | 9.813 | 12 |
| 18 | S 8 | 0.0000 −0.0200 0.0000 | 2.93 | 12.442 | 13 |
| 19 | S 9 | −0.0200 0.0000 0.0000 | 1.27 | 3.963 | 13 |
| 20 | S 9 | −0.0086 0.0000 −0.0181 | 2.93 | 12.537 | 15 |
| 21 | S 9 | 0.0000 −0.0200 0.0000 | 0.92 | 2.689 | 14 |
| 22 | S 10 | −0.0200 0.0000 0.0000 | 1.22 | 4.252 | 12 |
| 23 | S 10 | −0.0086 0.0000 −0.0181 | 1.77 | 6.745 | 14 |
| 24 | S 10 | 0.0000 −0.0200 0.0000 | 4.00 | 17.897 | 12 |
| 25 | Cs 17 | −0.0200 0.0000 0.0000 | 0.81 | 2.021 | 13 |
| 26 | Cs 17 | −0.0086 0.0000 −0.0181 | 0.95 | 2.427 | 12 |
| 27 | Cs 17 | 0.0000 −0.0200 0.0000 | 0.77 | 1.461 | 15 |
| 28 | Cs 18 | −0.0200 0.0000 0.0000 | 0.85 | 2.221 | 14 |
| 29 | Cs 18 | −0.0086 0.0000 −0.0181 | 0.70 | 1.426 | 15 |
| 30 | Cs 18 | 0.0000 −0.0200 0.0000 | 0.94 | 2.475 | 14 |
| 31 | Cs 19 | −0.0200 0.0000 0.0000 | 0.82 | 2.029 | 40 |
| 32 | Cs 19 | −0.0086 0.0000 −0.0181 | 0.97 | 3.043 | 13 |
| 33 | Cs 19 | 0.0000 −0.0200 0.0000 | 0.79 | 1.698 | 17 |
| 34 | Cs 20 | −0.0200 0.0000 0.0000 | 0.83 | 2.081 | 13 |
| 35 | Cs 20 | −0.0086 0.0000 −0.0181 | 0.83 | 2.383 | 14 |
| 36 | Cs 20 | 0.0000 −0.0200 0.0000 | 0.66 | 1.309 | 18 |
| 37 | Cs 21 | −0.0200 0.0000 0.0000 | 0.79 | 1.888 | 14 |
| 38 | Cs 21 | −0.0086 0.0000 −0.0181 | 0.74 | 1.908 | 15 |
| 39 | Cs 21 | 0.0000 −0.0200 0.0000 | 0.76 | 1.704 | 14 |
| 40 | Cs 23 | −0.0200 0.0000 0.0000 | 0.86 | 2.261 | 16 |
| 41 | Cs 23 | −0.0086 0.0000 −0.0181 | 0.86 | 2.074 | 15 |
| 42 | Cs 23 | 0.0000 −0.0200 0.0000 | 1.16 | 3.353 | 14 |
| 43 | Re 29 | −0.0200 0.0000 0.0000 | 6.19 | 30.018 | 13 |
| 44 | Re 29 | −0.0086 0.0000 −0.0181 | 7.34 | 35.440 | 15 |
| 45 | Re 29 | 0.0000 −0.0200 0.0000 | 7.40 | 34.965 | 20 |
| 46 | Re 30 | −0.0200 0.0000 0.0000 | 7.07 | 32.028 | 17 |
| 47 | Re 30 | −0.0086 0.0000 −0.0181 | 7.47 | 34.904 | 22 |
| 48 | Re 30 | 0.0000 −0.0200 0.0000 | 7.45 | 34.970 | 13 |
| 49 | F 1 | 0.0200 0.0000 −0.0000 | 0.81 | 1.772 | 14 |
| 50 | F 1 | 0.0086 0.0000 0.0181 | 0.78 | 1.838 | 13 |
| 51 | F 1 | 0.0000 0.0200 0.0000 | 0.67 | 1.002 | 13 |
| 52 | F 2 | 0.0200 0.0000 −0.0000 | 0.75 | 1.678 | 13 |
| 53 | F 2 | 0.0086 0.0000 0.0181 | 0.72 | 1.603 | 13 |
| 54 | F 2 | 0.0000 0.0200 0.0000 | 0.66 | 1.009 | 14 |
| 55 | S 5 | 0.0200 0.0000 −0.0000 | 1.19 | 3.795 | 14 |
| 56 | S 5 | 0.0086 0.0000 0.0181 | 1.39 | 5.152 | 13 |
| 57 | S 5 | 0.0000 0.0200 0.0000 | 3.01 | 13.163 | 14 |
| 58 | S 6 | 0.0200 0.0000 −0.0000 | 1.25 | 4.200 | 13 |
| 59 | S 6 | 0.0086 0.0000 0.0181 | 1.25 | 4.238 | 12 |
| 60 | S 6 | 0.0000 0.0200 0.0000 | 3.69 | 16.762 | 13 |
| 61 | S 7 | 0.0200 0.0000 −0.0000 | 1.24 | 3.982 | 15 |
| 62 | S 7 | 0.0086 0.0000 0.0181 | 4.53 | 20.553 | 14 |
| 63 | S 7 | 0.0000 0.0200 0.0000 | 0.94 | 2.635 | 13 |
| 64 | S 8 | 0.0200 0.0000 −0.0000 | 1.15 | 3.801 | 15 |
| 65 | S 8 | 0.0086 0.0000 0.0181 | 2.25 | 9.440 | 15 |
| 66 | S 8 | 0.0000 0.0200 0.0000 | 3.00 | 13.113 | 12 |
| 67 | S 9 | 0.0200 0.0000 −0.0000 | 1.14 | 4.000 | 14 |
| 68 | S 9 | 0.0086 0.0000 0.0181 | 3.04 | 13.226 | 15 |
| 69 | S 9 | 0.0000 0.0200 0.0000 | 0.95 | 2.627 | 13 |
| 70 | S 10 | 0.0200 0.0000 −0.0000 | 1.29 | 4.267 | 16 |
| 71 | S 10 | 0.0086 0.0000 0.0181 | 1.74 | 6.746 | 15 |
| 72 | S 10 | 0.0000 0.0200 0.0000 | 3.73 | 16.683 | 16 |
| 73 | Cs 17 | 0.0200 0.0000 −0.0000 | 0.80 | 2.023 | 13 |
| 74 | Cs 17 | 0.0086 0.0000 0.0181 | 0.83 | 2.437 | 13 |
| 75 | Cs 17 | 0.0000 0.0200 0.0000 | 0.63 | 1.444 | 14 |
| 76 | Cs 18 | 0.0200 0.0000 −0.0000 | 0.86 | 2.227 | 14 |
| 77 | Cs 18 | 0.0086 0.0000 0.0181 | 0.68 | 1.429 | 14 |
| 78 | Cs 18 | 0.0000 0.0200 0.0000 | 0.87 | 2.463 | 13 |
| 79 | Cs 19 | 0.0200 0.0000 −0.0000 | 0.81 | 2.040 | 40 |
| 80 | Cs 19 | 0.0086 0.0000 0.0181 | 1.06 | 3.009 | 15 |
| 81 | Cs 19 | 0.0000 0.0200 0.0000 | 0.74 | 1.803 | 14 |
| 82 | Cs 20 | 0.0200 0.0000 −0.0000 | 0.82 | 2.079 | 14 |
| 83 | Cs 20 | 0.0086 0.0000 0.0181 | 0.94 | 2.408 | 12 |
| 84 | Cs 20 | 0.0000 0.0200 0.0000 | 0.67 | 1.301 | 13 |
| 85 | Cs 21 | 0.0200 0.0000 −0.0000 | 0.79 | 1.902 | 14 |
| 86 | Cs 21 | 0.0086 0.0000 0.0181 | 0.83 | 1.882 | 16 |
| 87 | Cs 21 | 0.0000 0.0200 0.0000 | 0.74 | 1.718 | 16 |
| 88 | Cs 23 | 0.0200 0.0000 −0.0000 | 0.86 | 2.256 | 15 |
| 89 | Cs 23 | 0.0086 0.0000 0.0181 | 0.78 | 2.086 | 13 |
| 90 | Cs 23 | 0.0000 0.0200 0.0000 | 1.00 | 3.417 | 20 |
| 91 | Re 29 | 0.0200 0.0000 −0.0000 | 7.07 | 31.960 | 21 |
| 92 | Re 29 | 0.0086 0.0000 0.0181 | 7.33 | 33.665 | 18 |
| 93 | Re 29 | 0.0000 0.0200 0.0000 | 7.54 | 35.638 | 13 |
| 94 | Re 30 | 0.0200 0.0000 −0.0000 | 6.20 | 30.154 | 16 |
| 95 | Re 30 | 0.0086 0.0000 0.0181 | 7.24 | 34.495 | 13 |
| 96 | Re 30 | 0.0000 0.0200 0.0000 | 7.50 | 35.664 | 13 |

## The run that the report quotes

```
DAV:   7    -0.683991422898E+03   -0.30916E-02   -0.15484E-02  1912   0.392E-01    0.727E-01
DAV:   8    -0.683991449511E+03   -0.26614E-04   -0.15653E-03  1968   0.144E-01    0.530E-01
DAV:   9    -0.683991359417E+03    0.90095E-04   -0.53015E-04  1840   0.869E-02    0.336E-01
DAV:  10    -0.683991344667E+03    0.14750E-04   -0.23535E-04  1704   0.607E-02    0.348E-01
DAV:  11    -0.683991328201E+03    0.16466E-04   -0.59126E-05  1664   0.384E-02    0.180E-01
DAV:  12    -0.683991322944E+03    0.52573E-05   -0.23650E-05  1648   0.211E-02    0.128E-01
DAV:  13    -0.683991323113E+03   -0.16989E-06   -0.86948E-06  1416   0.146E-02
   1 F= -.68399132E+03 E0= -.68399132E+03  d E =-.776543E-54
```

```
  FREE ENERGIE OF THE ION-ELECTRON SYSTEM (eV)
  ---------------------------------------------------
  free  energy   TOTEN  =      -683.99132311 eV

  energy  without entropy=     -683.99132311  energy(sigma->0) =     -683.99132311
 POSITION                                       TOTAL-FORCE (eV/Angst)
 -----------------------------------------------------------------------------------
     -5.89656     -7.57277     -7.95650        -0.002769     -0.004601      0.000873
     -9.98588     -7.57344     -7.95532         0.000809     -0.005586      0.001110
     -6.01470     -0.09356     -0.39871         0.003357     -0.003804     -0.003986
     -1.92539     -0.09424     -0.39989        -0.001603      0.000179     -0.000676
     -1.73830     -4.70345     -3.39451         0.017963      0.009641     -0.006046
     -9.64969     -1.06396     -3.87812        -0.023240      0.020135      0.007492
     -9.65082     -3.26539     -6.80577         0.001728     -0.001386     -0.000522
     -6.20215     -4.70360     -3.39287        -0.044410      0.222347     -0.127888
     -6.23091     -3.26559     -6.80663        -0.002831      0.054399      0.032499
     -6.23032     -1.06407     -3.87913         0.054954      0.323087      0.113789
     -5.68036    -10.74479     -1.54858        -0.003552     -0.002452      0.002644
     -5.68094     -8.54327     -4.47608         0.003217     -0.002676     -0.000629
     -5.70911    -12.18280     -4.96235        -0.002350     -0.005118     -0.005112
     -2.26044    -10.74460     -1.54944         0.002090     -0.002363      0.003820
    -10.17297    -12.18265     -4.96071         0.001884     -0.003365     -0.004243
     -2.26157     -8.54317     -4.47709        -0.000965      0.001755     -0.000019
     -7.94006     -7.62088     -1.93420         0.002124      0.006433      0.002238
     -3.97098     -5.92214     -6.25566        -0.005717      0.004213      0.003979
     -7.93957     -2.30593     -0.99330        -0.002025     -0.004519      0.000734
     -3.97017     -7.15953     -1.62926        -0.002607      0.001282     -0.003432
     -3.96966     -2.58692     -1.54522         0.001617     -0.005434     -0.000396
     -7.94109    -14.63873     -6.72596        -0.004388      0.003307     -0.003440
     -3.97033    -13.90074     -2.16099         0.003706      0.006984      0.003816
     -7.94160    -10.06613     -6.80999        -0.000084      0.002136      0.002419
     -7.94094     -6.42154     -6.19423         0.006600      0.014167      0.003613
     -7.94029    -13.40134     -2.09955        -0.002353      0.005407      0.001533
     -3.97120     -0.14167     -6.42101         0.004616      0.003719     -0.008100
     -3.97169     -9.78513     -7.36191        -0.000468      0.002895      0.002562
     -9.10918     -3.02425     -4.69363        -0.015816      0.066924      0.002362
     -6.77135     -3.00443     -4.69416         0.009452     -0.712790     -0.021664
     -5.13992    -10.50363     -3.66105        -0.016287      0.005089      0.002636
     -2.80208    -10.50345     -3.66158         0.017349     -0.000004     -0.001967
 -----------------------------------------------------------------------------------
    total drift:                                0.001598      0.026875      0.000189
```

## Frequencies at the wave vectors that the supercell holds, in THz

Further known sources of error: the phonons' missing dipole–dipole term.
